# Thermal expansion and heat capacity: Cs5K5Rb6Tl5Au6Cl18F9, polymorph S7

The nominal charges in Cs5K5Rb6Tl5Au6Cl18F9 are Cs +1, K +1, Rb +1, Tl +1, Au +1, Cl -1 and F -1.

Thermal expansion and heat capacity of polymorph S7, from harmonic phonons in the learned potential
| At 300 K | Value | Error bar | The bar covers |
| --- | --- | --- | --- |
| Volume expansion, first order (10⁻⁶/K) | 123.1 | ±12.1 | supercell, mesh and strain; the two theories |
| Volume expansion, quasi-harmonic over volume (10⁻⁶/K) | 135.1 | ±13.6 | the two theories; the fit's range |
| Grüneisen parameter, αBV/Cv | 1.07 | ±0.10 | supercell, mesh and strain; the two theories |
| Cp (J/(K mol of atoms)) | 25.00 | ±0.21 | supercell, mesh and strain; the expansion's bar |
| Vibrational entropy (J/(K mol of atoms)) | 46.51 | ±0.03 | supercell, mesh and strain |
| Static bulk modulus (GPa) | 11.8 | ±0.1 | supercell, mesh and strain |
| Bulk modulus, quasi-harmonic over volume (GPa) | 10.1 | ±0.3 | the fit's range |
| Cp (J/(g K)) | 0.308 | ±0.003 | supercell, mesh and strain; the expansion's bar |
| Debye temperature of the hot limit, from the mean square frequency (K) | 280 | not calculated | nothing |

Linear expansion of S7 at 300 K, to first order (10⁻⁶/K)
| Run | Along a | Along b | Along c | Least principal value | Middle | Greatest |
| --- | --- | --- | --- | --- | --- | --- |
| Main | 45.1 | 34.8 | 35.2 | 24.9 | 43.4 | 54.8 |
| Repeated with other settings | 45.6 | 41.5 | 32.5 | 27.2 | 42.5 | 52.0 |

Against temperature
| T (K) | Volume expansion, first order (10⁻⁶/K) | Volume expansion, quasi-harmonic over volume (10⁻⁶/K) | Cp, first order (J/(g K)) | Bulk modulus, quasi-harmonic over volume (GPa) |
| --- | --- | --- | --- | --- |
| 100 | 106.7 | 107.5 | 0.238 | 11.2 |
| 200 | 119.9 | 126.1 | 0.290 | 10.6 |
| 300 | 123.1 | 135.1 | 0.308 | 10.1 |
| 400 | 124.3 | 142.6 | 0.318 | 9.5 |

Sources of the error bar on the first-order volume expansion of S7, added in quadrature
| Source | Arithmetic | Change (10⁻⁶/K) |
| --- | --- | --- |
| supercell, mesh and strain | 121.63 − 123.08 | −1.45 |
| the two theories | 135.07 − 123.08 | 11.99 |

Limits and warnings
No bar covers anharmonicity beyond the quasi-harmonic level or the functional's error.
In S7 46% of the rms force at 300 K isn't harmonic, so its values at that temperature and above are rough.
No separate long-range electric term is added to the phonons, so the splitting of longitudinal from transverse optical modes is missing at Γ and rough near it.
Values above room temperature assume that the phase survives.

Wall time and hardware
The relaxation and the phonons at rest, under strain and at each volume, with their tests, in the learned potential, for S7 (54 atoms in the cell): 130 s on one H100 and 20 CPU cores, both shared with up to five other calculations.
